# Excerpts of the magnetic runs: TlPd2Cl5

The nominal charges in TlPd2Cl5 are Tl +1, Pd +2 and Cl -1.

Starting structure, polymorph S17, as r²SCAN+rVV10 relaxed it
atoms  volume (Å³ an atom)
16     24.602

Our DFT code, linear response in r²SCAN+U, polymorph S17, in a first state, with U in = Pd 4.0 eV, cell repeated 2×1×1
Crystal: 32 atoms, lattice volume = 787.249 Å³
Pd (atom 10 and its equivalents): n₀ = 8.9763, χ₀ = -0.1605 eV⁻¹, χ = -0.0962 eV⁻¹, U = 4.156 eV
Pd (atom 12 and its equivalents): n₀ = 8.9785, χ₀ = -0.1628 eV⁻¹, χ = -0.0965 eV⁻¹, U = 4.212 eV

U by element, polymorph S17. The U used comes from the state before the last search, as the mean over that element's sites, and the last column is how far it moves when recalculated in that search's lowest state
element  U used (eV)  from             change (eV)
Pd       4.18         linear response  no usable value

Occupation-matrix control in r²SCAN+U, polymorph S17, Pd with 8 electrons: 12 of 12 starts converged (the shell has 10 high-spin fillings), and the lowest 10 are listed
start                               above lowest (eV an ion)  gap (eV)  moments (μB)
↑ z2 xz yz x2-y2 xy, ↓ z2 xz yz     0.0000                    1.98      Pd |m| 0.00 to 0.00
↑ z2 xz yz x2-y2 xy, ↓ z2 yz xy     0.0000                    1.98      Pd |m| 0.00 to 0.00
↑ z2 xz yz x2-y2 xy, ↓ z2 xz xy     0.0000                    1.98      Pd |m| 0.00 to 0.00
↑ z2 xz yz x2-y2 xy, ↓ xz yz x2-y2  0.0000                    1.98      Pd |m| 0.00 to 0.00
↑ z2 xz yz x2-y2 xy, ↓ z2 yz x2-y2  0.0000                    1.98      Pd |m| 0.00 to 0.00
↑ z2 xz yz x2-y2 xy, ↓ z2 xz x2-y2  0.0000                    1.98      Pd |m| 0.00 to 0.00
↑ z2 xz yz x2-y2 xy, ↓ z2 x2-y2 xy  0.0000                    1.98      Pd |m| 0.00 to 0.00
↑ z2 xz yz xy, ↓ z2 xz yz xy        0.0000                    1.98      Pd |m| 0.00 to 0.00
↑ xz yz x2-y2 xy, ↓ xz yz x2-y2 xy  0.0000                    1.98      Pd |m| 0.00 to 0.00
↑ z2 xz yz x2-y2 xy, ↓ yz x2-y2 xy  0.6628                    0.25      Cl |m| 0.03 to 0.11 Pd |m| 0.02 to 1.24

Our DFT code, U-ramping in r²SCAN+U, polymorph S17 (some columns)
ramp step   1: up U = 0.0000 eV  F+E_penalty+E_count = -61708.05635487 eV  (n_scf = 19, accepted)
ramp step   2: up U = 0.2500 eV  F+E_penalty+E_count = -61707.74087165 eV  (n_scf = 10, accepted)
ramp step   3: up U = 0.5000 eV  F+E_penalty+E_count = -61707.42738169 eV  (n_scf = 10, accepted)
ramp step   4: up U = 1.0000 eV  F+E_penalty+E_count = -61706.80593509 eV  (n_scf = 10, accepted)
ramp step   5: up U = 1.5000 eV  F+E_penalty+E_count = -61706.19120687 eV  (n_scf = 10, accepted)
ramp step   6: up U = 2.2500 eV  F+E_penalty+E_count = -61705.28023558 eV  (n_scf = 10, accepted)
ramp step   7: up U = 3.0000 eV  F+E_penalty+E_count = -61704.38094481 eV  (n_scf = 10, accepted)
ramp step   8: up U = 3.7500 eV  F+E_penalty+E_count = -61703.49181167 eV  (n_scf = 10, accepted)
ramp step   9: up U = 4.1800 eV  F+E_penalty+E_count = -61702.98613836 eV  (n_scf = 9, accepted)

The routes to the ground state at that U, polymorph S17. Each is named for its start, which the run is free to leave. The fillings tried have the nominal charge's count of electrons, or one within an electron of it. Where none of them beat the state that the search began with, an element's lowest filling is that state's
route                          E (eV)        gap (eV)  moments (μB)
lowest of all                  -61702.98614  1.981     Pd +0.00,+0.00,-0.00,-0.00
each element's lowest filling  -61702.98614  1.981     Pd -0.00,-0.00,-0.00,-0.00
Our code's search              -61702.98614  1.981     Pd +0.00,+0.00,+0.00,+0.00
U-ramping                      -61702.98614  1.981     Pd +0.00,+0.00,-0.00,-0.00

Starting structure, polymorph S5, as r²SCAN+rVV10 relaxed it
atoms  volume (Å³ an atom)
16     25.011

Our DFT code, linear response in r²SCAN+U, polymorph S5, in a first state, with U in = Pd 4.0 eV, cell repeated 2×1×1
Crystal: 32 atoms, lattice volume = 800.366 Å³
Pd (atom 10 and its equivalents): n₀ = 8.9880, χ₀ = -0.1549 eV⁻¹, χ = -0.0945 eV⁻¹, U = 4.121 eV
Pd (atom 11 and its equivalents): n₀ = 8.9879, χ₀ = -0.1549 eV⁻¹, χ = -0.0945 eV⁻¹, U = 4.121 eV

U by element, polymorph S5. The U used comes from the state before the last search, as the mean over that element's sites, and the last column is how far it moves when recalculated in that search's lowest state
element  U used (eV)  from             change (eV)
Pd       4.12         linear response  no usable value

Occupation-matrix control in r²SCAN+U, polymorph S5, Pd with 8 electrons: 12 of 12 starts converged, and the lowest 12 end within 1 meV an ion of each other
above lowest (eV an ion)  gap (eV)  moments (μB)
0.0000                    1.79      Pd |m| 0.00 to 0.00

Our DFT code, U-ramping in r²SCAN+U, polymorph S5 (some columns)
ramp step   1: up U = 0.0000 eV  F+E_penalty+E_count = -61708.05215894 eV  (n_scf = 18, accepted)
ramp step   2: up U = 0.2500 eV  F+E_penalty+E_count = -61707.74866853 eV  (n_scf = 9, accepted)
ramp step   3: up U = 0.5000 eV  F+E_penalty+E_count = -61707.44662289 eV  (n_scf = 9, accepted)
ramp step   4: up U = 1.0000 eV  F+E_penalty+E_count = -61706.84654788 eV  (n_scf = 10, accepted)
ramp step   5: up U = 1.5000 eV  F+E_penalty+E_count = -61706.25136633 eV  (n_scf = 10, accepted)
ramp step   6: up U = 2.2500 eV  F+E_penalty+E_count = -61705.36675215 eV  (n_scf = 10, accepted)
ramp step   7: up U = 3.0000 eV  F+E_penalty+E_count = -61704.49079368 eV  (n_scf = 10, accepted)
ramp step   8: up U = 3.7500 eV  F+E_penalty+E_count = -61703.62245921 eV  (n_scf = 10, accepted)
ramp step   9: up U = 4.1200 eV  F+E_penalty+E_count = -61703.19662847 eV  (n_scf = 8, accepted)

The routes to the ground state at that U, polymorph S5. Each is named for its start, which the run is free to leave. The fillings tried have the nominal charge's count of electrons, or one within an electron of it. Where none of them beat the state that the search began with, an element's lowest filling is that state's
route                          E (eV)        gap (eV)  moments (μB)
lowest of all                  -61703.19663  1.793     Pd -0.00,-0.00,-0.00,-0.00
each element's lowest filling  -61703.19663  1.793     Pd -0.00,+0.00,-0.00,+0.00
Our code's search              -61703.19663  1.793     Pd +0.00,+0.00,+0.00,+0.00
U-ramping                      -61703.19663  1.793     Pd +0.00,+0.00,+0.00,+0.00

Starting structure, polymorph S10, as r²SCAN+rVV10 relaxed it
atoms  volume (Å³ an atom)
16     24.441

Our DFT code, linear response in r²SCAN+U, polymorph S10, in a first state, with U in = Pd 4.0 eV, cell repeated 1×1×1
Crystal: 16 atoms, lattice volume = 391.054 Å³
Pd (atom 10 and its equivalents): n₀ = 8.9640, χ₀ = -0.1701 eV⁻¹, χ = -0.0988 eV⁻¹, U = 4.227 eV
Pd (atom 11 and its equivalents): n₀ = 8.9721, χ₀ = -0.1634 eV⁻¹, χ = -0.0972 eV⁻¹, U = 4.161 eV
Pd (atom 12 and its equivalents): n₀ = 8.9814, χ₀ = -0.1641 eV⁻¹, χ = -0.0968 eV⁻¹, U = 4.225 eV

U by element, polymorph S10. The U used comes from the state before the last search, as the mean over that element's sites, and the last column is how far it moves when recalculated in that search's lowest state
element  U used (eV)  from             change (eV)
Pd       4.21         linear response  no usable value

Occupation-matrix control in r²SCAN+U, polymorph S10, Pd with 8 electrons: 12 of 12 starts converged, and the lowest 10 end within 1 meV an ion of each other
above lowest (eV an ion)  gap (eV)  moments (μB)
0.0000                    1.57      Pd |m| 0.00 to 0.00

Our DFT code, U-ramping in r²SCAN+U, polymorph S10 (some columns)
ramp step   1: up U = 0.0000 eV  F+E_penalty+E_count = -61708.13266827 eV  (n_scf = 19, accepted)
ramp step   2: up U = 0.2500 eV  F+E_penalty+E_count = -61707.81016273 eV  (n_scf = 9, accepted)
ramp step   3: up U = 0.5000 eV  F+E_penalty+E_count = -61707.49005993 eV  (n_scf = 9, accepted)
ramp step   4: up U = 1.0000 eV  F+E_penalty+E_count = -61706.85651960 eV  (n_scf = 10, accepted)
ramp step   5: up U = 1.5000 eV  F+E_penalty+E_count = -61706.23105138 eV  (n_scf = 10, accepted)
ramp step   6: up U = 2.2500 eV  F+E_penalty+E_count = -61705.30613230 eV  (n_scf = 10, accepted)
ramp step   7: up U = 3.0000 eV  F+E_penalty+E_count = -61704.39504012 eV  (n_scf = 10, accepted)
ramp step   8: up U = 3.7500 eV  F+E_penalty+E_count = -61703.49583263 eV  (n_scf = 10, accepted)
ramp step   9: up U = 4.2100 eV  F+E_penalty+E_count = -61702.94951165 eV  (n_scf = 9, accepted)

The routes to the ground state at that U, polymorph S10. Each is named for its start, which the run is free to leave. The fillings tried have the nominal charge's count of electrons, or one within an electron of it. Where none of them beat the state that the search began with, an element's lowest filling is that state's
route                          E (eV)        gap (eV)  moments (μB)
lowest of all                  -61702.94951  1.567     Pd +0.00,-0.00,+0.00,+0.00
each element's lowest filling  -61702.94951  1.567     Pd +0.00,+0.00,+0.00,+0.00
Our code's search              -61702.94951  1.567     Pd +0.00,+0.00,+0.00,+0.00
U-ramping                      -61702.94951  1.567     Pd +0.00,-0.00,+0.00,+0.00

Starting structure, polymorph S12, as r²SCAN+rVV10 relaxed it
atoms  volume (Å³ an atom)
16     24.523

Our DFT code, linear response in r²SCAN+U, polymorph S12, in a first state, with U in = Pd 4.0 eV, cell repeated 2×1×1
Crystal: 32 atoms, lattice volume = 784.750 Å³
Pd (atom 10 and its equivalents): n₀ = 8.9895, χ₀ = -0.1558 eV⁻¹, χ = -0.0948 eV⁻¹, U = 4.131 eV

U by element, polymorph S12. The U used comes from the state before the last search, as the mean over that element's sites, and the last column is how far it moves when recalculated in that search's lowest state
element  U used (eV)  from             change (eV)
Pd       4.13         linear response  no usable value

Occupation-matrix control in r²SCAN+U, polymorph S12, Pd with 8 electrons: 12 of 12 starts converged, and the lowest 12 end within 1 meV an ion of each other
above lowest (eV an ion)  gap (eV)  moments (μB)
0.0000                    1.92      Pd |m| 0.00 to 0.00

Our DFT code, U-ramping in r²SCAN+U, polymorph S12 (some columns)
ramp step   1: up U = 0.0000 eV  F+E_penalty+E_count = -61708.00122422 eV  (n_scf = 18, accepted)
ramp step   2: up U = 0.2500 eV  F+E_penalty+E_count = -61707.69561945 eV  (n_scf = 9, accepted)
ramp step   3: up U = 0.5000 eV  F+E_penalty+E_count = -61707.39155172 eV  (n_scf = 9, accepted)
ramp step   4: up U = 1.0000 eV  F+E_penalty+E_count = -61706.78769154 eV  (n_scf = 10, accepted)
ramp step   5: up U = 1.5000 eV  F+E_penalty+E_count = -61706.18904164 eV  (n_scf = 10, accepted)
ramp step   6: up U = 2.2500 eV  F+E_penalty+E_count = -61705.29975018 eV  (n_scf = 10, accepted)
ramp step   7: up U = 3.0000 eV  F+E_penalty+E_count = -61704.41966179 eV  (n_scf = 10, accepted)
ramp step   8: up U = 3.7500 eV  F+E_penalty+E_count = -61703.54766536 eV  (n_scf = 10, accepted)
ramp step   9: up U = 4.1300 eV  F+E_penalty+E_count = -61703.10864956 eV  (n_scf = 9, accepted)

The routes to the ground state at that U, polymorph S12. Each is named for its start, which the run is free to leave. The fillings tried have the nominal charge's count of electrons, or one within an electron of it. Where none of them beat the state that the search began with, an element's lowest filling is that state's
route                          E (eV)        gap (eV)  moments (μB)
lowest of all                  -61703.10865  1.924     Pd +0.00,+0.00,+0.00,+0.00
each element's lowest filling  -61703.10865  1.924     Pd +0.00,+0.00,+0.00,+0.00
Our code's search              -61703.10865  1.924     Pd +0.00,+0.00,+0.00,+0.00
U-ramping                      -61703.10865  1.924     Pd +0.00,+0.00,+0.00,+0.00

Starting structure, polymorph S4, as r²SCAN+rVV10 relaxed it
atoms  volume (Å³ an atom)
16     23.739

Our DFT code, linear response in r²SCAN+U, polymorph S4, in a first state, with U in = Pd 4.0 eV, cell repeated 1×1×1
Crystal: 16 atoms, lattice volume = 379.821 Å³
Pd (atom 10 and its equivalents): n₀ = 8.9824, χ₀ = -0.1617 eV⁻¹, χ = -0.0960 eV⁻¹, U = 4.222 eV
Pd (atom 11 and its equivalents): n₀ = 8.9821, χ₀ = -0.1662 eV⁻¹, χ = -0.0969 eV⁻¹, U = 4.291 eV
Pd (atom 12 and its equivalents): n₀ = 8.9721, χ₀ = -0.1686 eV⁻¹, χ = -0.0985 eV⁻¹, U = 4.213 eV

U by element, polymorph S4. The U used comes from the state before the last search, as the mean over that element's sites, and the last column is how far it moves when recalculated in that search's lowest state
element  U used (eV)  from             change (eV)
Pd       4.25         linear response  no usable value

Occupation-matrix control in r²SCAN+U, polymorph S4, Pd with 8 electrons: 12 of 12 starts converged, and the lowest 12 end within 1 meV an ion of each other
above lowest (eV an ion)  gap (eV)  moments (μB)
0.0000                    1.18      Pd |m| 0.00 to 0.00

Our DFT code, U-ramping in r²SCAN+U, polymorph S4 (some columns)
ramp step   1: up U = 0.0000 eV  F+E_penalty+E_count = -61708.04593845 eV  (n_scf = 20, accepted)
ramp step   2: up U = 0.2500 eV  F+E_penalty+E_count = -61707.72567314 eV  (n_scf = 9, accepted)
ramp step   3: up U = 0.5000 eV  F+E_penalty+E_count = -61707.40769475 eV  (n_scf = 9, accepted)
ramp step   4: up U = 1.0000 eV  F+E_penalty+E_count = -61706.77808569 eV  (n_scf = 10, accepted)
ramp step   5: up U = 1.5000 eV  F+E_penalty+E_count = -61706.15617350 eV  (n_scf = 10, accepted)
ramp step   6: up U = 2.2500 eV  F+E_penalty+E_count = -61705.23599930 eV  (n_scf = 10, accepted)
ramp step   7: up U = 3.0000 eV  F+E_penalty+E_count = -61704.32907655 eV  (n_scf = 10, accepted)
ramp step   8: up U = 3.7500 eV  F+E_penalty+E_count = -61703.43358094 eV  (n_scf = 10, accepted)
ramp step   9: up U = 4.2500 eV  F+E_penalty+E_count = -61702.84219274 eV  (n_scf = 9, accepted)

The routes to the ground state at that U, polymorph S4. Each is named for its start, which the run is free to leave. The fillings tried have the nominal charge's count of electrons, or one within an electron of it. Where none of them beat the state that the search began with, an element's lowest filling is that state's
route                          E (eV)        gap (eV)  moments (μB)
lowest of all                  -61702.84219  1.175     Pd +0.00,-0.00,-0.00,-0.00
each element's lowest filling  -61702.84219  1.175     Pd +0.00,+0.00,+0.00,+0.00
Our code's search              -61702.84219  1.175     Pd +0.00,+0.00,+0.00,+0.00
U-ramping                      -61702.84219  1.175     Pd +0.00,-0.00,-0.00,-0.00

Starting structure, polymorph S6, as r²SCAN+rVV10 relaxed it
atoms  volume (Å³ an atom)
16     25.121

Our DFT code, linear response in r²SCAN+U, polymorph S6, in a first state, with U in = Pd 4.0 eV, cell repeated 2×1×1
Crystal: 32 atoms, lattice volume = 803.863 Å³
Pd (atom 10 and its equivalents): n₀ = 8.9877, χ₀ = -0.1548 eV⁻¹, χ = -0.0946 eV⁻¹, U = 4.118 eV
Pd (atom 11 and its equivalents): n₀ = 8.9877, χ₀ = -0.1548 eV⁻¹, χ = -0.0946 eV⁻¹, U = 4.118 eV

U by element, polymorph S6. The U used comes from the state before the last search, as the mean over that element's sites, and the last column is how far it moves when recalculated in that search's lowest state
element  U used (eV)  from             change (eV)
Pd       4.12         linear response  no usable value

Occupation-matrix control in r²SCAN+U, polymorph S6, Pd with 8 electrons: 12 of 12 starts converged, and the lowest 12 end within 1 meV an ion of each other
above lowest (eV an ion)  gap (eV)  moments (μB)
0.0000                    1.85      Pd |m| 0.00 to 0.00

Our DFT code, U-ramping in r²SCAN+U, polymorph S6 (some columns)
ramp step   1: up U = 0.0000 eV  F+E_penalty+E_count = -61708.06194506 eV  (n_scf = 18, accepted)
ramp step   2: up U = 0.2500 eV  F+E_penalty+E_count = -61707.75856513 eV  (n_scf = 9, accepted)
ramp step   3: up U = 0.5000 eV  F+E_penalty+E_count = -61707.45663089 eV  (n_scf = 9, accepted)
ramp step   4: up U = 1.0000 eV  F+E_penalty+E_count = -61706.85677792 eV  (n_scf = 10, accepted)
ramp step   5: up U = 1.5000 eV  F+E_penalty+E_count = -61706.26181339 eV  (n_scf = 9, accepted)
ramp step   6: up U = 2.2500 eV  F+E_penalty+E_count = -61705.37750918 eV  (n_scf = 10, accepted)
ramp step   7: up U = 3.0000 eV  F+E_penalty+E_count = -61704.50183801 eV  (n_scf = 10, accepted)
ramp step   8: up U = 3.7500 eV  F+E_penalty+E_count = -61703.63376667 eV  (n_scf = 10, accepted)
ramp step   9: up U = 4.1200 eV  F+E_penalty+E_count = -61703.20805685 eV  (n_scf = 8, accepted)

The routes to the ground state at that U, polymorph S6. Each is named for its start, which the run is free to leave. The fillings tried have the nominal charge's count of electrons, or one within an electron of it. Where none of them beat the state that the search began with, an element's lowest filling is that state's
route                          E (eV)        gap (eV)  moments (μB)
lowest of all                  -61703.20806  1.85      Pd +0.00,+0.00,+0.00,+0.00
each element's lowest filling  -61703.20806  1.85      Pd -0.00,+0.00,-0.00,+0.00
Our code's search              -61703.20806  1.85      Pd +0.00,+0.00,+0.00,+0.00
U-ramping                      -61703.20806  1.85      Pd +0.00,+0.00,+0.00,+0.00

Starting structure, polymorph S7, as r²SCAN+rVV10 relaxed it
atoms  volume (Å³ an atom)
32     24.946

Our DFT code, linear response in r²SCAN+U, polymorph S7, in a first state, with U in = Pd 4.0 eV, cell repeated 2×1×1
Crystal: 64 atoms, lattice volume = 1596.557 Å³
Pd (atom 20 and its equivalents): n₀ = 8.9847, χ₀ = -0.1606 eV⁻¹, χ = -0.0956 eV⁻¹, U = 4.234 eV
Pd (atom 21 and its equivalents): n₀ = 8.9931, χ₀ = -0.1639 eV⁻¹, χ = -0.0972 eV⁻¹, U = 4.184 eV
Pd (atom 22 and its equivalents): n₀ = 8.9767, χ₀ = -0.1649 eV⁻¹, χ = -0.0973 eV⁻¹, U = 4.212 eV
Pd (atom 23 and its equivalents): n₀ = 8.9847, χ₀ = -0.1606 eV⁻¹, χ = -0.0956 eV⁻¹, U = 4.234 eV

U by element, polymorph S7. The U used comes from the state before the last search, as the mean over that element's sites, and the last column is how far it moves when recalculated in that search's lowest state
element  U used (eV)  from             change (eV)
Pd       4.22         linear response  no usable value

Occupation-matrix control in r²SCAN+U, polymorph S7, Pd with 8 electrons: 12 of 12 starts converged, and the lowest 10 end within 1 meV an ion of each other
above lowest (eV an ion)  gap (eV)  moments (μB)
0.0000                    1.64      Pd |m| 0.00 to 0.00

Our DFT code, U-ramping in r²SCAN+U, polymorph S7 (some columns)
ramp step   1: up U = 0.0000 eV  F+E_penalty+E_count = -123416.31380230 eV  (n_scf = 20, accepted)
ramp step   2: up U = 0.2500 eV  F+E_penalty+E_count = -123415.67948990 eV  (n_scf = 10, accepted)
ramp step   3: up U = 0.5000 eV  F+E_penalty+E_count = -123415.04958004 eV  (n_scf = 10, accepted)
ramp step   4: up U = 1.0000 eV  F+E_penalty+E_count = -123413.80193050 eV  (n_scf = 11, accepted)
ramp step   5: up U = 1.5000 eV  F+E_penalty+E_count = -123412.56897331 eV  (n_scf = 10, accepted)
ramp step   6: up U = 2.2500 eV  F+E_penalty+E_count = -123410.74364995 eV  (n_scf = 11, accepted)
ramp step   7: up U = 3.0000 eV  F+E_penalty+E_count = -123408.94339551 eV  (n_scf = 10, accepted)
ramp step   8: up U = 3.7500 eV  F+E_penalty+E_count = -123407.16469479 eV  (n_scf = 10, accepted)
ramp step   9: up U = 4.2200 eV  F+E_penalty+E_count = -123406.05975157 eV  (n_scf = 9, accepted)

The routes to the ground state at that U, polymorph S7. Each is named for its start, which the run is free to leave. The fillings tried have the nominal charge's count of electrons, or one within an electron of it. Where none of them beat the state that the search began with, an element's lowest filling is that state's
route                          E (eV)         gap (eV)  moments (μB)
lowest of all                  -123406.05975  1.64      Pd -0.00,+0.00,-0.00,-0.00,-0.00,-0.00,+0.00,-0.00
each element's lowest filling  -123406.05974  1.64      Pd +0.00,+0.00,+0.00,+0.00,+0.00,+0.00,+0.00,+0.00
Our code's search              -123406.05975  1.64      Pd +0.00,+0.00,+0.00,+0.00,+0.00,+0.00,+0.00,+0.00
U-ramping                      -123406.05975  1.64      Pd -0.00,+0.00,-0.00,-0.00,-0.00,-0.00,+0.00,-0.00

Starting structure, polymorph S8, as r²SCAN+rVV10 relaxed it
atoms  volume (Å³ an atom)
16     24.913

Our DFT code, linear response in r²SCAN+U, polymorph S8, in a first state, with U in = Pd 4.0 eV, cell repeated 2×1×1
Crystal: 32 atoms, lattice volume = 797.216 Å³
Pd (atom 10 and its equivalents): n₀ = 8.9856, χ₀ = -0.1612 eV⁻¹, χ = -0.0957 eV⁻¹, U = 4.239 eV
Pd (atom 11 and its equivalents): n₀ = 8.9843, χ₀ = -0.1638 eV⁻¹, χ = -0.0969 eV⁻¹, U = 4.203 eV

U by element, polymorph S8. The U used comes from the state before the last search, as the mean over that element's sites, and the last column is how far it moves when recalculated in that search's lowest state
element  U used (eV)  from             change (eV)
Pd       4.22         linear response  no usable value

Occupation-matrix control in r²SCAN+U, polymorph S8, Pd with 8 electrons: 12 of 12 starts converged, and the lowest 12 end within 1 meV an ion of each other
above lowest (eV an ion)  gap (eV)  moments (μB)
0.0000                    1.65      Pd |m| 0.00 to 0.00

Our DFT code, U-ramping in r²SCAN+U, polymorph S8 (some columns)
ramp step   1: up U = 0.0000 eV  F+E_penalty+E_count = -61708.14695101 eV  (n_scf = 20, accepted)
ramp step   2: up U = 0.2500 eV  F+E_penalty+E_count = -61707.82974266 eV  (n_scf = 9, accepted)
ramp step   3: up U = 0.5000 eV  F+E_penalty+E_count = -61707.51473639 eV  (n_scf = 9, accepted)
ramp step   4: up U = 1.0000 eV  F+E_penalty+E_count = -61706.89081139 eV  (n_scf = 10, accepted)
ramp step   5: up U = 1.5000 eV  F+E_penalty+E_count = -61706.27423563 eV  (n_scf = 10, accepted)
ramp step   6: up U = 2.2500 eV  F+E_penalty+E_count = -61705.36143354 eV  (n_scf = 10, accepted)
ramp step   7: up U = 3.0000 eV  F+E_penalty+E_count = -61704.46117202 eV  (n_scf = 10, accepted)
ramp step   8: up U = 3.7500 eV  F+E_penalty+E_count = -61703.57169343 eV  (n_scf = 9, accepted)
ramp step   9: up U = 4.2200 eV  F+E_penalty+E_count = -61703.01914459 eV  (n_scf = 9, accepted)

The routes to the ground state at that U, polymorph S8. Each is named for its start, which the run is free to leave. The fillings tried have the nominal charge's count of electrons, or one within an electron of it. Where none of them beat the state that the search began with, an element's lowest filling is that state's
route                          E (eV)        gap (eV)  moments (μB)
lowest of all                  -61703.01914  1.652     Pd -0.00,+0.00,+0.00,-0.00
each element's lowest filling  -61703.01914  1.652     Pd +0.00,+0.00,+0.00,+0.00
Our code's search              -61703.01914  1.652     Pd +0.00,+0.00,+0.00,+0.00
U-ramping                      -61703.01914  1.652     Pd -0.00,+0.00,+0.00,-0.00

Starting structure, polymorph S9, as r²SCAN+rVV10 relaxed it
atoms  volume (Å³ an atom)
32     24.892

Our DFT code, linear response in r²SCAN+U, polymorph S9, in a first state, with U in = Pd 4.0 eV, cell repeated 2×1×1
Crystal: 64 atoms, lattice volume = 1593.104 Å³
Pd (atom 20 and its equivalents): n₀ = 8.9844, χ₀ = -0.1613 eV⁻¹, χ = -0.0958 eV⁻¹, U = 4.239 eV
Pd (atom 21 and its equivalents): n₀ = 8.9841, χ₀ = -0.1643 eV⁻¹, χ = -0.0972 eV⁻¹, U = 4.195 eV
Pd (atom 22 and its equivalents): n₀ = 8.9818, χ₀ = -0.1654 eV⁻¹, χ = -0.0974 eV⁻¹, U = 4.216 eV
Pd (atom 23 and its equivalents): n₀ = 8.9839, χ₀ = -0.1615 eV⁻¹, χ = -0.0959 eV⁻¹, U = 4.237 eV
Pd (atom 24 and its equivalents): n₀ = 8.9858, χ₀ = -0.1606 eV⁻¹, χ = -0.0956 eV⁻¹, U = 4.230 eV
Pd (atom 25 and its equivalents): n₀ = 8.9756, χ₀ = -0.1648 eV⁻¹, χ = -0.0973 eV⁻¹, U = 4.204 eV
Pd (atom 26 and its equivalents): n₀ = 8.9912, χ₀ = -0.1644 eV⁻¹, χ = -0.0972 eV⁻¹, U = 4.202 eV
Pd (atom 27 and its equivalents): n₀ = 8.9846, χ₀ = -0.1608 eV⁻¹, χ = -0.0957 eV⁻¹, U = 4.232 eV

U by element, polymorph S9. The U used comes from the state before the last search, as the mean over that element's sites, and the last column is how far it moves when recalculated in that search's lowest state
element  U used (eV)  from             change (eV)
Pd       4.22         linear response  no usable value

Occupation-matrix control in r²SCAN+U, polymorph S9, Pd with 8 electrons: 12 of 12 starts converged (the shell has 10 high-spin fillings), and the lowest 10 are listed
start                               above lowest (eV an ion)  gap (eV)  moments (μB)
↑ z2 xz yz x2-y2 xy, ↓ z2 xz yz     0.0000                    1.63      Pd |m| 0.00 to 0.00
↑ z2 xz yz x2-y2 xy, ↓ z2 xz xy     0.0000                    1.63      Pd |m| 0.00 to 0.00
↑ z2 xz yz x2-y2 xy, ↓ z2 yz xy     0.0000                    1.63      Pd |m| 0.00 to 0.00
↑ z2 xz yz x2-y2 xy, ↓ z2 xz x2-y2  0.0000                    1.63      Pd |m| 0.00 to 0.00
↑ z2 xz yz x2-y2 xy, ↓ z2 yz x2-y2  0.0000                    1.63      Pd |m| 0.00 to 0.00
↑ z2 xz yz x2-y2 xy, ↓ z2 x2-y2 xy  0.0000                    1.63      Pd |m| 0.00 to 0.00
↑ z2 xz yz xy, ↓ z2 xz yz xy        0.0000                    1.63      Pd |m| 0.00 to 0.00
↑ xz yz x2-y2 xy, ↓ xz yz x2-y2 xy  0.0000                    1.64      Pd |m| 0.00 to 0.00
↑ z2 xz yz x2-y2 xy, ↓ xz yz x2-y2  0.3349                    0.36      Cl |m| 0.00 to 0.11 Pd |m| 0.01 to 1.23
↑ z2 xz yz x2-y2 xy, ↓ xz x2-y2 xy  0.3442                    0.32      Cl |m| 0.00 to 0.11 Pd |m| 0.01 to 1.23

Our DFT code, U-ramping in r²SCAN+U, polymorph S9 (some columns)
ramp step   1: up U = 0.0000 eV  F+E_penalty+E_count = -123416.24101472 eV  (n_scf = 20, accepted)
ramp step   2: up U = 0.2500 eV  F+E_penalty+E_count = -123415.60543940 eV  (n_scf = 10, accepted)
ramp step   3: up U = 0.5000 eV  F+E_penalty+E_count = -123414.97432538 eV  (n_scf = 10, accepted)
ramp step   4: up U = 1.0000 eV  F+E_penalty+E_count = -123413.72443228 eV  (n_scf = 11, accepted)
ramp step   5: up U = 1.5000 eV  F+E_penalty+E_count = -123412.48943214 eV  (n_scf = 10, accepted)
ramp step   6: up U = 2.2500 eV  F+E_penalty+E_count = -123410.66137325 eV  (n_scf = 11, accepted)
ramp step   7: up U = 3.0000 eV  F+E_penalty+E_count = -123408.85872004 eV  (n_scf = 10, accepted)
ramp step   8: up U = 3.7500 eV  F+E_penalty+E_count = -123407.07790139 eV  (n_scf = 10, accepted)
ramp step   9: up U = 4.2200 eV  F+E_penalty+E_count = -123405.97175295 eV  (n_scf = 9, accepted)

The routes to the ground state at that U, polymorph S9. Each is named for its start, which the run is free to leave. The fillings tried have the nominal charge's count of electrons, or one within an electron of it. Where none of them beat the state that the search began with, an element's lowest filling is that state's
route                          E (eV)         gap (eV)  moments (μB)
lowest of all                  -123405.97175  1.634     Pd +0.00,+0.00,+0.00,-0.00,+0.00,+0.00,+0.00,-0.00
each element's lowest filling  -123405.97174  1.634     Pd +0.00,+0.00,+0.00,+0.00,+0.00,+0.00,+0.00,+0.00
Our code's search              -123405.97175  1.634     Pd +0.00,+0.00,+0.00,+0.00,+0.00,+0.00,+0.00,+0.00
U-ramping                      -123405.97175  1.634     Pd +0.00,+0.00,+0.00,-0.00,+0.00,+0.00,+0.00,-0.00
